# Self-consistent phonons for F1-1: Zn4Cu5Si2

Its self-consistent runs, the preliminary ones and those for corrections included. Energies and band edges depend on the cutoff and k-points, and different programs and functionals share no zero
| Program | Functional | Cutoff (eV) | Cell | Å³/atom | k-points | Energy (eV) | Pressure (GPa) | Largest force (eV/Å) |
| --- | --- | --- | --- | --- | --- | --- | --- | --- |
| Our DFT code | r2scan+rvv10 | 500 | Cu10Zn8Si4 | 12.663 | 14 | −95454.01461 | −0.129 | 0.0402 |
| Our DFT code | r2scan+rvv10 | 500 | Cu10Zn8Si4 | 12.665 | 48 | −95454.11230 | −0.000 | 0.0021 |
| Our DFT code | r2scan+rvv10 | 500 | Cu10Zn8Si4 | 12.665 | 99 | −95454.10231 | 0.001 | 0.0141 |
| Our DFT code | r2scan+rvv10 | 500 | Cu10Zn8Si4 | 12.665 | 64 | −95454.11193 | 0.000 | 0.0292 |
| Our DFT code | r2scan+rvv10 | 500 | Cu20Zn16Si8 | 13.060 | 32 | −190904.26089 | 0.101 | 3.6351 |
| Our DFT code | r2scan+rvv10 | 500 | Cu20Zn16Si8 | 13.060 | 32 | −190905.51580 | −1.254 | 1.6831 |
| Our DFT code | r2scan+rvv10 | 500 | Cu20Zn16Si8 | 13.060 | 32 | −190905.09340 | −1.139 | 2.0807 |
| Our DFT code | r2scan+rvv10 | 500 | Cu20Zn16Si8 | 13.060 | 32 | −190905.81285 | −1.226 | 1.8224 |
| Our DFT code | r2scan+rvv10 | 500 | Cu20Zn16Si8 | 13.060 | 32 | −190905.01878 | −0.842 | 3.6688 |
| Our DFT code | r2scan+rvv10 | 500 | Cu20Zn16Si8 | 13.060 | 32 | −190905.10513 | −0.532 | 3.2372 |
| Our DFT code | r2scan+rvv10 | 500 | Cu20Zn16Si8 | 13.060 | 32 | −190904.82756 | −0.749 | 1.9273 |
| Our DFT code | r2scan+rvv10 | 500 | Cu20Zn16Si8 | 13.060 | 32 | −190905.41231 | −1.015 | 1.6988 |
| Our DFT code | r2scan+rvv10 | 500 | Cu20Zn16Si8 | 13.060 | 32 | −190905.48682 | −1.276 | 1.7334 |
| Our DFT code | r2scan+rvv10 | 500 | Cu20Zn16Si8 | 13.060 | 32 | −190905.49056 | −1.245 | 1.5978 |
| Our DFT code | r2scan+rvv10 | 500 | Cu20Zn16Si8 | 13.060 | 32 | −190905.93880 | −1.351 | 1.4324 |
| Our DFT code | r2scan+rvv10 | 500 | Cu20Zn16Si8 | 13.060 | 32 | −190905.70300 | −1.352 | 1.4716 |
| Our DFT code | r2scan+rvv10 | 500 | Cu20Zn16Si8 | 13.060 | 32 | −190904.45257 | −0.261 | 2.2013 |
| Our DFT code | r2scan+rvv10 | 500 | Cu20Zn16Si8 | 13.060 | 32 | −190905.30219 | −1.003 | 1.9422 |
